# Powder patterns and thermal motion: VCo5F20, polymorph S5

DFT here is VASP in r²SCAN+rVV10.

The nominal charges in VCo5F20 are V +5, Co +3 and F -1.

Conventional cell of polymorph S5 at 300 K, from DFT's static cell and the learned potential's expansion by zero-point and thermal motion together
| Space group | a (Å) | b | c | α (°) | β | γ |
| --- | --- | --- | --- | --- | --- | --- |
| P1 | 5.299 | 9.698 | 13.985 | 100.4 | 98.3 | 90.0 |

Its highest X-ray peaks from 2θ = 3.1° to 70°, simulated for a wavelength of 1.5406 Å and lines 0.12° wide, each given by the reflection that adds the most at its top, and how far the learned potential's own cell would shift that
| h k l | d (Å) | 2θ (°) | Peak's height (highest = 100) | Shift in 2θ (°) |
| --- | --- | --- | --- | --- |
| 0 0 1 | 13.606 | 6.49 | 100 | −0.09 |
| 0 1 0 | 9.535 | 9.27 | 11 | −0.06 |
| 0 0 3 | 4.535 | 19.56 | 16 | −0.29 |
| 1 2 −1 | 3.576 | 24.88 | 32 | −0.08 |
| 1 −2 1 | 3.490 | 25.50 | 19 | −0.09 |
| 0 0 4 | 3.401 | 26.18 | 22 | −0.39 |

Mean square displacements in S5 at 300 K, in the learned potential (Å²)
| F | V | Co |
| --- | --- | --- |
| 0.0210 | 0.0204 | 0.0103 |

Limits and warnings
Texture, absorption, anomalous scattering and diffuse scattering are left out.
The neutron pattern is the nuclei's alone, with no magnetic lines.
In S5 50% of the rms force at 600 K isn't harmonic, so its values at that temperature and above are rough.
No separate long-range electric term is added to the phonons, so the splitting of longitudinal from transverse optical modes is missing at Γ and rough near it.
Fluorescence from Co would raise the background at this wavelength (copper Kα₁).




Further known sources of error: the form of the fit or interpolation.